# Self-consistent phonons for F1-1: LuTiFeIrPt

Its self-consistent runs, the preliminary ones and those for corrections included. Energies and band edges depend on the cutoff and k-points, and different programs and functionals share no zero
| Program | Functional | Cutoff (eV) | Cell | Å³/atom | k-points | Energy (eV) | Pressure (GPa) | Largest force (eV/Å) |
| --- | --- | --- | --- | --- | --- | --- | --- | --- |
| Our DFT code | r2scan+rvv10 (spin) | 500 | Lu2Ti2Fe2Ir2Pt2 | 16.299 | 16 | −92426.44940 | 0.573 | 0.3549 |
| Our DFT code | r2scan+rvv10 (spin) | 500 | Lu2Ti2Fe2Ir2Pt2 | 16.238 | 67 | −92426.57474 | −0.003 | 0.0024 |
| Our DFT code | r2scan+rvv10 (spin) | 500 | Lu2Ti2Fe2Ir2Pt2 | 16.238 | 128 | −92426.57751 | −0.002 | 0.0074 |
| Our DFT code | r2scan+rvv10 (spin) | 500 | Lu2Ti2Fe2Ir2Pt2 | 16.238 | 96 | −92426.57875 | 0.047 | 0.0137 |
| Our DFT code | r2scan+rvv10 (spin) | 500 | Lu16Ti16Fe16Ir16Pt16 | 16.683 | 12 | −739402.04798 | −0.387 | 4.1243 |
| Our DFT code | r2scan+rvv10 (spin) | 500 | Lu16Ti16Fe16Ir16Pt16 | 16.683 | 12 | −739402.78049 | −0.150 | 3.7411 |
| Our DFT code | r2scan+rvv10 (spin) | 500 | Lu16Ti16Fe16Ir16Pt16 | 16.683 | 12 | −739402.40570 | −0.024 | 3.9709 |
| Our DFT code | r2scan+rvv10 (spin) | 500 | Lu16Ti16Fe16Ir16Pt16 | 16.683 | 12 | −739401.84426 | 0.271 | 5.0902 |
| Our DFT code | r2scan+rvv10 (spin) | 500 | Lu16Ti16Fe16Ir16Pt16 | 16.683 | 12 | −739402.52226 | −0.531 | 3.2170 |
| Our DFT code | r2scan+rvv10 (spin) | 500 | Lu16Ti16Fe16Ir16Pt16 | 16.683 | 12 | −739403.75554 | −0.734 | 2.7880 |
| Our DFT code | r2scan+rvv10 (spin) | 500 | Lu16Ti16Fe16Ir16Pt16 | 16.683 | 12 | −739402.35906 | −0.318 | 4.6257 |
| Our DFT code | r2scan+rvv10 (spin) | 500 | Lu16Ti16Fe16Ir16Pt16 | 16.683 | 12 | −739401.97356 | −0.726 | 3.0152 |
| Our DFT code | r2scan+rvv10 (spin) | 500 | Lu16Ti16Fe16Ir16Pt16 | 16.683 | 12 | −739401.99996 | −0.022 | 3.0270 |
| Our DFT code | r2scan+rvv10 (spin) | 500 | Lu16Ti16Fe16Ir16Pt16 | 16.683 | 12 | −739401.89350 | 0.138 | 3.1886 |
